# Optical properties: Sc2SnI8, polymorph S7

The nominal charges in Sc2SnI8 are Sc +3, Sn +2 and I -1.

Optical properties of Sc2SnI8 in polymorph S7
Structure: S7 (P-1), 44 atoms
Method: independent electrons in r²SCAN+rVV10, shifted by 0.63 eV to HSE06's gap
Left out: excitons, local fields (not in the ±; a field response has them), transitions that need a phonon, spin–orbit coupling in the spectrum, bands over 22 eV up


VASP, static dielectric tensor before the shift
     E(ev)        X           Y           Z          XY          YZ          ZX
    0.000000    6.045575    5.556551    5.989300    0.048656   -0.265017    0.012850

VASP, HSE06's levels at the band edges (eV)
 k-point     5 :       0.0000    0.0000    0.5000
  band No.  band energies     occupation
    183       2.2997      2.00000
    184       2.3196      2.00000
    185       4.9101      0.00000
    186       4.9370      0.00000
 k-point     4 :       0.5000    0.5000    0.0000
  band No.  band energies     occupation
    183       1.9607      2.00000
    184       1.9698      2.00000
    185       4.8509      0.00000
    186       4.8599      0.00000

Direct transitions in r²SCAN+rVV10, with oscillator strengths f along x, y, z
lowest: 1.925 eV at (0, 0, 0.5), (I p 77% and Sn s 17%) → (Sc d 89%), f = 0.0000, 0.0000, 0.0000
lowest with f ≥ 0.05: 1.952 eV at (0, 0, 0.5), (I p 77% and Sn s 17%) → (Sc d 89%), f = 0.0000, 0.0323, 0.1130

First and highest prominent peaks of the mean ε₂ below 13 eV
4.74 eV: 7.20, I p → Sc d 50% and I p → Sn p 17%
5.34 eV: 7.18, I p → Sc d 53% and I p → Sn p 18%
9.58 eV: 4.92, I p → I d 37% and I p → I p 19%

Highest prominent peak of the loss function below 23 eV
18.9 eV: 3.33

Colour of daylight after 10 µm (CIELAB)
after the shift: L* 99, a* -27, b* 97
with no shift: L* 21, a* 64, b* 37

Values (± is the change between k-meshes, and at least the last digit; the spectrum's two meshes share their count along a₂ and a₃)
Gap in r²SCAN+rVV10 (eV): 1.90
Gap in HSE06 (eV): 2.53 ± 0.01
Least direct gap after the shift (eV): 2.56 ± 0.01
Gap in HSE06 with r²SCAN's spin–orbit change (eV): 2.42 ± 0.01
Mean electronic permittivity after the shift: 5.31 ± 0.02
Most that the missing bands could add to it, by the sum rule: 0.07
Mean permittivity with no shift: 5.86
Mean index at 589 nm: 2.513 ± 0.010
Birefringence at 589 nm without local fields: 0.219 ± 0.003
Energy at which absorption first reaches 1 per µm (eV): 2.63 ± 0.01
Absorption 0.5 eV above the least direct gap (1/µm): 15.2 ± 3.3
Exciton's radius in the hydrogen model (Å): 1.8 (under the model's least radius, 8; binding: no value)
Ideal solar efficiency of a 500 nm film (%): 9.8 ± 0.2
Solar limit of a perfect absorber with the same gap (%): 12.0 ± 0.1

Wall time and hardware
Rough PBE steps, only to start the orbitals (for the spectrum), in VASP at 600 eV, 44 atoms of S7 (P-1), 4 k-points, 225 bands: 117 s on 60 CPU cores (AMD EPYC)
r²SCAN+rVV10, self-consistent (for the spectrum), in VASP at 600 eV, 44 atoms of S7 (P-1), 4 k-points, 225 bands: 188 s on 60 CPU cores (AMD EPYC)
r²SCAN+rVV10, dielectric function at the held density (for the spectrum; 2 runs of its k-mesh series together), in VASP at 600 eV, 44 atoms of S7 (P-1), 8 k-points, 660 bands: 1147 s on 60 CPU cores (AMD EPYC)
r²SCAN+rVV10, dipoles at single k-points at the held density (for the spectrum), in VASP at 600 eV, 44 atoms of S7 (P-1), 3 k-points, 240 bands: 246 s on 60 CPU cores (AMD EPYC)
Rough PBE steps, only to start the orbitals (for HSE06's gap), in VASP at 500 eV, 44 atoms of S7 (P-1), 4 k-points, 224 bands: 407 s on 16 CPU cores (AMD EPYC)
r²SCAN, self-consistent (for HSE06's gap), in VASP at 500 eV, 44 atoms of S7 (P-1), 4 k-points, 224 bands: 335 s on 16 CPU cores (AMD EPYC)
r²SCAN, continued with the band edges' points (for HSE06's gap), in VASP at 500 eV, 44 atoms of S7 (P-1), 6 k-points, 224 bands: 642 s on 16 CPU cores (AMD EPYC)
HSE06, self-consistent from converged r²SCAN orbitals (for HSE06's gap), in VASP at 500 eV, 44 atoms of S7 (P-1), 6 k-points, 240 bands: 4223 s on 16 CPU cores (AMD EPYC)
Rough PBE steps, only to start the orbitals (for the error bar of HSE06's gap), in VASP at 500 eV, 44 atoms of S7 (P-1), 2 k-points, 224 bands: 168 s on 16 CPU cores (AMD EPYC)
r²SCAN, self-consistent (for the error bar of HSE06's gap), in VASP at 500 eV, 44 atoms of S7 (P-1), 2 k-points, 224 bands: 198 s on 16 CPU cores (AMD EPYC)
r²SCAN, continued with the band edges' points (for the error bar of HSE06's gap), in VASP at 500 eV, 44 atoms of S7 (P-1), 4 k-points, 224 bands: 394 s on 16 CPU cores (AMD EPYC)
HSE06, self-consistent from converged r²SCAN orbitals (for the error bar of HSE06's gap), in VASP at 500 eV, 44 atoms of S7 (P-1), 4 k-points, 232 bands: 1600 s on 16 CPU cores (AMD EPYC)
Rough PBE steps, only to start the orbitals (for the spin–orbit change), in VASP at 500 eV, 44 atoms of S7 (P-1), 2 k-points, 224 bands: 223 s on 16 CPU cores (AMD EPYC)
r²SCAN, self-consistent (for the spin–orbit change), in VASP at 500 eV, 44 atoms of S7 (P-1), 2 k-points, 224 bands: 236 s on 16 CPU cores (AMD EPYC)
r²SCAN, continued with the band edges' points (for the spin–orbit change), in VASP at 500 eV, 44 atoms of S7 (P-1), 4 k-points, 224 bands: 473 s on 16 CPU cores (AMD EPYC)
Rough PBE steps, only to start the orbitals of spinors (for the spin–orbit change), in VASP at 500 eV, 44 atoms of S7 (P-1), 2 k-points, 448 bands: 1100 s on 16 CPU cores (AMD EPYC)
r²SCAN with spin–orbit coupling, self-consistent (for the spin–orbit change), in VASP at 500 eV, 44 atoms of S7 (P-1), 2 k-points, 448 bands: 1967 s on 16 CPU cores (AMD EPYC)
r²SCAN with spin–orbit coupling, continued with the band edges' points (for the spin–orbit change), in VASP at 500 eV, 44 atoms of S7 (P-1), 4 k-points, 448 bands: 3116 s on 16 CPU cores (AMD EPYC)

Further known sources of error: the limited number of empty bands.
